# A comparison of methods: ZrBClO3

The nominal charges in ZrBClO3 are Zr +4, B +3, Cl -1 and O -2.

VASP's OUTCAR for polymorph S1, relaxed in r2SCAN+D3(BJ)
  FREE ENERGIE OF THE ION-ELECTRON SYSTEM (eV)
  ---------------------------------------------------
  free  energy   TOTEN  =      -295.52467848 eV
  energy  without entropy=     -295.52467848  energy(sigma->0) =     -295.52467848
 Edisp (eV)   -1.83947
  in kB      -3.50125    -2.86963    -3.28251     0.00000     0.00000     0.00000
  external pressure =       -3.22 kB  Pullay stress =        0.00 kB
 VOLUME and BASIS-vectors are now :
 -----------------------------------------------------------------------------
  energy-cutoff  :      600.00
  volume of cell :      358.62
      direct lattice vectors                 reciprocal lattice vectors
     0.000000000 -6.381104048  0.000000000     0.000000000 -0.156712693  0.000000000
    -7.316601078  0.000000000  0.000000000    -0.136675485  0.000000000  0.000000000
     0.000000000  0.000000000 -7.681309999     0.000000000  0.000000000 -0.130186127
  length of vectors
     6.381104048  7.316601078  7.681309999     0.156712693  0.136675485  0.130186127

VASP's OUTCAR for polymorph S1, relaxed in r2SCAN+D4
  FREE ENERGIE OF THE ION-ELECTRON SYSTEM (eV)
  ---------------------------------------------------
  free  energy   TOTEN  =      -295.11711552 eV
  energy  without entropy=     -295.11711552  energy(sigma->0) =     -295.11711552
  Edisp (eV):   -1.42193
  in kB      -3.41670    -2.82372    -3.35224     0.00000     0.00000     0.00000
  external pressure =       -3.20 kB  Pullay stress =        0.00 kB
 VOLUME and BASIS-vectors are now :
 -----------------------------------------------------------------------------
  energy-cutoff  :      600.00
  volume of cell :      360.79
      direct lattice vectors                 reciprocal lattice vectors
     0.000000000 -6.381479028  0.000000000     0.000000000 -0.156703485  0.000000000
    -7.354029616  0.000000000  0.000000000    -0.135979871  0.000000000  0.000000000
     0.000000000  0.000000000 -7.687993488     0.000000000  0.000000000 -0.130072951
  length of vectors
     6.381479028  7.354029616  7.687993488     0.156703485  0.135979871  0.130072951

VASP's OUTCAR for polymorph S1, relaxed in r2SCAN+rVV10
  FREE ENERGIE OF THE ION-ELECTRON SYSTEM (eV)
  ---------------------------------------------------
  free  energy   TOTEN  =      -289.23556429 eV
  energy  without entropy=     -289.23556429  energy(sigma->0) =     -289.23556429
  in kB      -3.50756    -3.10763    -3.28417     0.00000     0.00000     0.00000
  external pressure =       -3.30 kB  Pullay stress =        0.00 kB
 VOLUME and BASIS-vectors are now :
 -----------------------------------------------------------------------------
  energy-cutoff  :      600.00
  volume of cell :      357.43
      direct lattice vectors                 reciprocal lattice vectors
     0.000000000 -6.380820703  0.000000000    -0.000000000 -0.156719652 -0.000000000
    -7.281911907  0.000000000  0.000000000    -0.137326572 -0.000000000 -0.000000000
     0.000000000  0.000000000 -7.692613937    -0.000000000 -0.000000000 -0.129994825
  length of vectors
     6.380820703  7.281911907  7.692613937     0.156719652  0.137326572  0.129994825

VASP's OUTCAR for ZrCl4, relaxed in r2SCAN+D3(BJ)
  FREE ENERGIE OF THE ION-ELECTRON SYSTEM (eV)
  ---------------------------------------------------
  free  energy   TOTEN  =      -119.38371863 eV
  energy  without entropy=     -119.38371863  energy(sigma->0) =     -119.38371863
 Edisp (eV)   -1.00571
  in kB      -1.44121    -1.43303    -1.45762     0.00000     0.00000     0.00220
  external pressure =       -1.44 kB  Pullay stress =        0.00 kB
 VOLUME and BASIS-vectors are now :
 -----------------------------------------------------------------------------
  energy-cutoff  :      600.00
  volume of cell :      275.71
      direct lattice vectors                 reciprocal lattice vectors
    -2.039529016  0.000000000  5.888837993    -0.000143089  0.000000000  0.169763231
     6.340640593 -0.000000000  0.005344374     0.157666745  0.000000000  0.054606002
     0.000000000  7.381836957 -0.000000000     0.000000000  0.135467636  0.000000000
  length of vectors
     6.232021463  6.340642845  7.381836957     0.169763291  0.166855081  0.135467636

VASP's OUTCAR for ZrCl4, relaxed in r2SCAN+D4
  FREE ENERGIE OF THE ION-ELECTRON SYSTEM (eV)
  ---------------------------------------------------
  free  energy   TOTEN  =      -119.16925299 eV
  energy  without entropy=     -119.16925299  energy(sigma->0) =     -119.16925299
  Edisp (eV):   -0.78290
  in kB      -1.33578    -1.27792    -1.18828     0.00000     0.00000    -0.04599
  external pressure =       -1.27 kB  Pullay stress =        0.00 kB
 VOLUME and BASIS-vectors are now :
 -----------------------------------------------------------------------------
  energy-cutoff  :      600.00
  volume of cell :      282.51
      direct lattice vectors                 reciprocal lattice vectors
    -2.041987820  0.000000000  5.935425567    -0.000269368  0.000000000  0.168387244
     6.362222416  0.000000000  0.010177597     0.157091326  0.000000000  0.054044747
     0.000000000  7.477238809  0.000000000     0.000000000  0.133739208  0.000000000
  length of vectors
     6.276861550  6.362230556  7.477238809     0.168387460  0.166128021  0.133739208

VASP's OUTCAR for ZrCl4, relaxed in r2SCAN+rVV10
  FREE ENERGIE OF THE ION-ELECTRON SYSTEM (eV)
  ---------------------------------------------------
  free  energy   TOTEN  =      -116.05352567 eV
  energy  without entropy=     -116.05352567  energy(sigma->0) =     -116.05352567
  in kB      -1.66271    -1.62439    -1.60821     0.00000     0.00000     0.02598
  external pressure =       -1.63 kB  Pullay stress =        0.00 kB
 VOLUME and BASIS-vectors are now :
 -----------------------------------------------------------------------------
  energy-cutoff  :      600.00
  volume of cell :      271.73
      direct lattice vectors                 reciprocal lattice vectors
    -2.040434608  0.000000000  5.868215487    -0.000212660  0.000000000  0.170335613
     6.305286756 -0.000000000  0.007872008     0.158528251  0.000000000  0.055121788
    -0.000000000  7.340752310 -0.000000000     0.000000000  0.136225820  0.000000000
  length of vectors
     6.212835616  6.305291670  7.340752310     0.170335746  0.167838070  0.136225820

VASP's OUTCAR for ZrO2, relaxed in r2SCAN+D3(BJ)
  FREE ENERGIE OF THE ION-ELECTRON SYSTEM (eV)
  ---------------------------------------------------
  free  energy   TOTEN  =      -192.88021587 eV
  energy  without entropy=     -192.88021587  energy(sigma->0) =     -192.88021587
 Edisp (eV)   -1.42881
  in kB      -6.79745    -6.82079    -6.64543     0.00000     0.00000    -0.11400
  external pressure =       -6.75 kB  Pullay stress =        0.00 kB
 VOLUME and BASIS-vectors are now :
 -----------------------------------------------------------------------------
  energy-cutoff  :      600.00
  volume of cell :      140.25
      direct lattice vectors                 reciprocal lattice vectors
     5.132162099  0.000000000 -0.004218382     0.194875547  0.000000000  0.031504590
     0.000000000  5.226347025  0.000000000     0.000000000  0.191338232  0.000000000
    -0.845456844  0.000000000  5.229678173     0.000157191  0.000000000  0.191241768
  length of vectors
     5.132163832  5.226347025  5.297577849     0.197405720  0.191338232  0.191241832

VASP's OUTCAR for ZrO2, relaxed in r2SCAN+D4
  FREE ENERGIE OF THE ION-ELECTRON SYSTEM (eV)
  ---------------------------------------------------
  free  energy   TOTEN  =      -192.38924626 eV
  energy  without entropy=     -192.38924626  energy(sigma->0) =     -192.38924626
  Edisp (eV):   -0.93358
  in kB      -7.71897    -7.73622    -6.72472     0.00000     0.00000    -0.67576
  external pressure =       -7.39 kB  Pullay stress =        0.00 kB
 VOLUME and BASIS-vectors are now :
 -----------------------------------------------------------------------------
  energy-cutoff  :      600.00
  volume of cell :      140.78
      direct lattice vectors                 reciprocal lattice vectors
     5.141773543  0.000000000 -0.008012145     0.194534600  0.000000000  0.031559732
     0.000000000  5.221418490  0.000000000     0.000000000  0.191518838  0.000000000
    -0.850897348  0.000000000  5.244942407     0.000297170  0.000000000  0.190708073
  length of vectors
     5.141779786  5.221418490  5.313515517     0.197077973  0.191518838  0.190708305

VASP's OUTCAR for ZrO2, relaxed in r2SCAN+rVV10
  FREE ENERGIE OF THE ION-ELECTRON SYSTEM (eV)
  ---------------------------------------------------
  free  energy   TOTEN  =      -189.20402802 eV
  energy  without entropy=     -189.20402802  energy(sigma->0) =     -189.20402802
  in kB      -6.82275    -7.27088    -6.66508     0.00000     0.00000    -0.38946
  external pressure =       -6.92 kB  Pullay stress =        0.00 kB
 VOLUME and BASIS-vectors are now :
 -----------------------------------------------------------------------------
  energy-cutoff  :      600.00
  volume of cell :      140.34
      direct lattice vectors                 reciprocal lattice vectors
     5.130980907  0.000000000  0.005287372     0.194861993 -0.000000000  0.031553596
     0.000000000  5.232314467  0.000000000    -0.000000000  0.191120011  0.000000000
    -0.846352302 -0.000000000  5.226722625    -0.000197123  0.000000000  0.191292562
  length of vectors
     5.130983631  5.232314467  5.294803266     0.197400166  0.191120011  0.191292664

VASP's OUTCAR for ZrCl4 gas, relaxed in r2SCAN+D3(BJ)
  FREE ENERGIE OF THE ION-ELECTRON SYSTEM (eV)
  ---------------------------------------------------
  free  energy   TOTEN  =       -58.59148209 eV
  energy  without entropy=      -58.59148209  energy(sigma->0) =      -58.59148209
 Edisp (eV)   -0.06459
  in kB      -0.06544    -0.06691    -0.06764    -0.00050     0.00018     0.00015
  external pressure =       -0.07 kB  Pullay stress =        0.00 kB
 VOLUME and BASIS-vectors are now :
 -----------------------------------------------------------------------------
  energy-cutoff  :      600.00
  volume of cell :     3229.71
      direct lattice vectors                 reciprocal lattice vectors
    14.324540000  0.000000000  0.000000000     0.069810270 -0.000000000 -0.000000000
     0.000000000 14.664800000 -0.000000000     0.000000000  0.068190497  0.000000000
     0.000000000 -0.000000000 15.374720000     0.000000000  0.000000000  0.065041835
  length of vectors
    14.324540000 14.664800000 15.374720000     0.069810270  0.068190497  0.065041835

VASP's OUTCAR for ZrCl4 gas, relaxed in r2SCAN+D4
  FREE ENERGIE OF THE ION-ELECTRON SYSTEM (eV)
  ---------------------------------------------------
  free  energy   TOTEN  =       -58.58032580 eV
  energy  without entropy=      -58.58032580  energy(sigma->0) =      -58.58032580
  Edisp (eV):   -0.05344
  in kB      -0.06537    -0.06684    -0.06761    -0.00050     0.00018     0.00015
  external pressure =       -0.07 kB  Pullay stress =        0.00 kB
 VOLUME and BASIS-vectors are now :
 -----------------------------------------------------------------------------
  energy-cutoff  :      600.00
  volume of cell :     3229.71
      direct lattice vectors                 reciprocal lattice vectors
    14.324540000 -0.000000000  0.000000000     0.069810270 -0.000000000 -0.000000000
     0.000000000 14.664800000 -0.000000000     0.000000000  0.068190497 -0.000000000
     0.000000000  0.000000000 15.374720000     0.000000000  0.000000000  0.065041835
  length of vectors
    14.324540000 14.664800000 15.374720000     0.069810270  0.068190497  0.065041835

VASP's OUTCAR for ZrCl4 gas, relaxed in r2SCAN+rVV10
  FREE ENERGIE OF THE ION-ELECTRON SYSTEM (eV)
  ---------------------------------------------------
  free  energy   TOTEN  =       -56.87371914 eV
  energy  without entropy=      -56.87371914  energy(sigma->0) =      -56.87371914
  in kB      -0.08226    -0.08045    -0.08367    -0.00084     0.00017     0.00103
  external pressure =       -0.08 kB  Pullay stress =        0.00 kB
 VOLUME and BASIS-vectors are now :
 -----------------------------------------------------------------------------
  energy-cutoff  :      600.00
  volume of cell :     3229.71
      direct lattice vectors                 reciprocal lattice vectors
    14.324540000  0.000000000  0.000000000     0.069810270 -0.000000000 -0.000000000
     0.000000000 14.664800000 -0.000000000    -0.000000000  0.068190497  0.000000000
     0.000000000 -0.000000000 15.374720000    -0.000000000  0.000000000  0.065041835
  length of vectors
    14.324540000 14.664800000 15.374720000     0.069810270  0.068190497  0.065041835
